# A search under pressure: Ba3Sr2PbSe6O18

DFT here is VASP in r²SCAN+rVV10.

PbSeO3 at 5 GPa, as DFT relaxed it:
P21/c; a 8.850, b 7.763, c 8.562, α 90.0, β 101.9, γ 90.0
Pb 4e 0.894 0.168 0.769
Pb 4e 0.491 0.156 0.340
Se 4e 0.170 0.115 0.555
Se 4e 0.698 0.495 0.552
O 4e 0.837 0.658 0.141
O 4e 0.370 0.816 0.870
O 4e 0.889 0.451 0.592
O 4e 0.835 0.104 0.454
O 4e 0.648 0.059 0.853
O 4e 0.639 0.644 0.863
Pb has 6 or 9 O at 2.39–2.92 Å; Se has 3 O at 1.69–1.72 Å.

VASP's OSZICAR for PbSeO3 at 5 GPa, and the stress from its OUTCAR, to which the script adds a correction for the finite basis (the Pulay stress):
       N       E                     dE             d eps       ncg     rms          rms(c)
DAV:   1    -0.742221205684E+03   -0.74222E+03   -0.60880E+00  5491   0.168E+01    0.231E+00
DAV:   2    -0.742125870959E+03    0.95335E-01   -0.72105E-01  6896   0.470E+00    0.110E+00
DAV:   3    -0.742123702123E+03    0.21688E-02   -0.15196E-01  6966   0.152E+00    0.738E-01
DAV:   4    -0.742121929791E+03    0.17723E-02   -0.32823E-02  7288   0.103E+00    0.350E-01
DAV:   5    -0.742120736818E+03    0.11930E-02   -0.55512E-03  6568   0.376E-01    0.449E-02
DAV:   6    -0.742120815324E+03   -0.78506E-04   -0.10075E-03  6872   0.132E-01    0.336E-02
DAV:   7    -0.742120825254E+03   -0.99301E-05   -0.29693E-05  3696   0.390E-02
   1 F= -.74212083E+03 E0= -.74212083E+03  d E =-.826617E-32
  in kB      47.92318    47.98926    47.86148     0.00000     0.00000    -0.01195
  external pressure =       47.92 kB  Pullay stress =        0.00 kB

SrSeO3 at 5 GPa, as DFT relaxed it:
P21/m; a 4.379, b 5.325, c 6.249, α 90.0, β 106.0, γ 90.0
Sr 2e 0.839 0.250 0.703
Se 2e 0.571 0.250 0.153
O 4f 0.316 0.995 0.670
O 2e 0.829 0.750 0.883
Sr has 9 O at 2.55–2.89 Å; Se has 3 O at 1.69–1.70 Å.

VASP's OSZICAR for SrSeO3 at 5 GPa, and the stress from its OUTCAR, to which the script adds a correction for the finite basis (the Pulay stress):
       N       E                     dE             d eps       ncg     rms          rms(c)
DAV:   1    -0.122995505369E+03   -0.12300E+03   -0.19347E+00  6047   0.158E+01    0.150E+01
DAV:   2    -0.122980765404E+03    0.14740E-01   -0.10008E-01  6312   0.412E+00    0.891E+00
DAV:   3    -0.122982102818E+03   -0.13374E-02   -0.34991E-02  5798   0.121E+00    0.146E+00
DAV:   4    -0.122981392532E+03    0.71029E-03   -0.40650E-03  6720   0.804E-01    0.623E-01
DAV:   5    -0.122981465858E+03   -0.73326E-04   -0.86678E-04  6163   0.180E-01    0.117E-01
DAV:   6    -0.122981443119E+03    0.22739E-04   -0.21360E-04  7480   0.192E-01    0.246E-02
DAV:   7    -0.122981437754E+03    0.53650E-05   -0.37089E-05  6374   0.755E-02    0.698E-03
DAV:   8    -0.122981438356E+03   -0.60180E-06   -0.37504E-06  3568   0.164E-02
   1 F= -.12298144E+03 E0= -.12298144E+03  d E =-.269254E-22
  in kB      48.32417    47.94687    48.17313     0.00000     0.00000    -0.06446
  external pressure =       48.15 kB  Pullay stress =        0.00 kB

BaSeO3 at 5 GPa, as DFT relaxed it:
P21/m; a 4.598, b 5.501, c 6.518, α 90.0, β 106.0, γ 90.0
Ba 2e 0.838 0.750 0.209
Se 2e 0.433 0.250 0.345
O 4f 0.682 0.989 0.822
O 2e 0.188 0.750 0.626
Ba has 9 O at 2.69–2.97 Å; Se has 3 O at 1.69–1.70 Å.

VASP's OSZICAR for BaSeO3 at 5 GPa, and the stress from its OUTCAR, to which the script adds a correction for the finite basis (the Pulay stress):
       N       E                     dE             d eps       ncg     rms          rms(c)
DAV:   1    -0.138687769699E+03   -0.13869E+03   -0.26702E+00  4880   0.193E+01    0.179E+00
DAV:   2    -0.138645137851E+03    0.42632E-01   -0.21781E-01  5768   0.622E+00    0.734E-01
DAV:   3    -0.138645392555E+03   -0.25470E-03   -0.38441E-02  5048   0.132E+00    0.394E-01
DAV:   4    -0.138644696439E+03    0.69612E-03   -0.12117E-02  5992   0.106E+00    0.192E-01
DAV:   5    -0.138644227762E+03    0.46868E-03   -0.24139E-03  5184   0.575E-01    0.794E-02
DAV:   6    -0.138644271971E+03   -0.44209E-04   -0.75146E-04  5808   0.197E-01    0.507E-02
DAV:   7    -0.138644288991E+03   -0.17020E-04   -0.11273E-04  5488   0.124E-01    0.165E-02
DAV:   8    -0.138644281940E+03    0.70505E-05   -0.18436E-05  4704   0.534E-02    0.428E-03
DAV:   9    -0.138644281006E+03    0.93454E-06   -0.33542E-06  3120   0.184E-02
   1 F= -.13864428E+03 E0= -.13864428E+03  d E =-.220213E-18
  in kB      48.50795    48.35151    48.45618     0.00000     0.00000     0.00068
  external pressure =       48.44 kB  Pullay stress =        0.00 kB
